# Powder patterns and thermal motion: Rb3Li2Tl2Ag2Sb9O27, polymorph S7

DFT here is VASP in r²SCAN+rVV10.

The nominal charges in Rb3Li2Tl2Ag2Sb9O27 are Rb +1, Li +1, Tl +1, Ag +1, Sb +5 and O -2.

Conventional cell of polymorph S7 at 300 K, from DFT's static cell and the learned potential's expansion by zero-point and thermal motion together
| Space group | a (Å) | b | c | α (°) | β | γ |
| --- | --- | --- | --- | --- | --- | --- |
| P1 | 8.092 | 9.098 | 10.222 | 110.6 | 91.4 | 107.6 |

Its highest X-ray peaks from 2θ = 3.1° to 70°, simulated for a wavelength of 1.5406 Å and lines 0.12° wide, each given by the reflection that adds the most at its top, and how far the learned potential's own cell would shift that
| h k l | d (Å) | 2θ (°) | Peak's height (highest = 100) | Shift in 2θ (°) |
| --- | --- | --- | --- | --- |
| 1 0 −1 | 6.419 | 13.78 | 33 | −0.01 |
| 2 0 1 | 3.371 | 26.42 | 100 | 0.11 |
| 2 0 −2 | 3.209 | 27.77 | 72 | −0.02 |
| 0 0 3 | 3.155 | 28.26 | 96 | 0.18 |
| 0 3 −2 | 2.833 | 31.55 | 39 | 0.20 |
| 2 −3 0 | 2.643 | 33.89 | 37 | 0.12 |

Mean square displacements in S7 at 300 K, in the learned potential (Å²)
| Li | O | Rb | Ag | Sb | Tl |
| --- | --- | --- | --- | --- | --- |
| 0.0121 | 0.0077 | 0.0179 | 0.0197 | 0.0047 | 0.0231 |

Limits and warnings
Texture, absorption, anomalous scattering and diffuse scattering are left out.
With the force constants interpolated between the supercell's own wave vectors, S7 has imaginary modes down to 0.33i THz, which are left out of any sum that meets them. At q = (1/4, 0, −1/4) in the conventional cell's reciprocal axes, interpolation gives 0.33i THz, and a supercell that holds that wave vector gives 0.39 THz. So that mode is an artefact of the interpolation. False softness tends to overstate the atoms' thermal motion, and makes other values that hang on the lowest modes less sure.
For Ag in S7 44% of the rms force isn't harmonic at 300 K, so that element's motion is rough from there.
No separate long-range electric term is added to the phonons, so the splitting of longitudinal from transverse optical modes is missing at Γ and rough near it.
